# A shear to the peak of the stress for S1: Zn3Ag2As2O9

Its self-consistent runs, the preliminary ones and those for corrections included. Energies and band edges depend on the cutoff and k-points, and different programs and functionals share no zero. A gap that is reported also takes in k-points off these meshes
| Program | Functional | Cutoff (eV) | Cell | Å³/atom | k-points | Energy (eV) | Band edges on its mesh (eV) | Pressure (GPa) | Largest force (eV/Å) |
| --- | --- | --- | --- | --- | --- | --- | --- | --- | --- |
| Our DFT code | r2scan+rvv10 | 500 | Ag2Zn3As2O9 | 12.529 | 26 | −40016.07672 | 7.8849 9.2170 | 0.007 | 0.0118 |
| Our DFT code | r2scan+rvv10 | 500 | Ag2Zn3As2O9 | 12.529 | 123 | −40016.07728 | 7.8927 9.2170 | 0.008 | 0.0116 |
| Our DFT code | r2scan+rvv10 | 500 | Ag2Zn3As2O9 | 12.529 | 50 | −40016.07402 | 7.8820 9.2036 | −0.310 | 0.0023 |
| Our DFT code | r2scan+rvv10 | 500 | Ag2Zn3As2O9 | 12.654 | 50 | −40016.05964 | 7.7424 9.0325 | −1.299 | 0.0016 |
| Our DFT code | r2scan+rvv10 | 500 | Ag2Zn3As2O9 | 12.654 | 50 | −40016.06230 | 7.7301 9.0236 | −1.303 | 0.0008 |
| Our DFT code | r2scan+rvv10 | 500 | Ag2Zn3As2O9 | 12.654 | 50 | −40016.06252 | 7.7357 9.0376 | −1.291 | 0.0016 |
| Our DFT code | r2scan+rvv10 | 500 | Ag2Zn3As2O9 | 12.529 | 50 | −40016.07242 | 7.8831 9.2044 | −0.305 | 0.0009 |
| Our DFT code | r2scan+rvv10 | 500 | Ag2Zn3As2O9 | 12.529 | 50 | −40016.07099 | 7.8811 9.2056 | −0.272 | 0.0012 |
| Our DFT code | r2scan+rvv10 | 500 | Ag2Zn3As2O9 | 12.489 | 50 | −40016.07498 | 7.9266 9.2584 | 0.008 | 0.0016 |
| Our DFT code | r2scan+rvv10 | 500 | Ag2Zn3As2O9 | 12.490 | 50 | −40016.07498 | 7.9252 9.2569 | 0.001 | 0.0023 |
| Our DFT code | r2scan+rvv10 | 500 | Ag2Zn3As2O9 | 12.372 | 50 | −40016.04245 | 8.0800 9.3758 | −0.106 | 0.0009 |
| Our DFT code | r2scan+rvv10 | 500 | Ag2Zn3As2O9 | 12.358 | 50 | −40016.04259 | 8.0975 9.3950 | 0.003 | 0.0011 |
| Our DFT code | r2scan+rvv10 | 500 | Ag2Zn3As2O9 | 12.358 | 50 | −40016.04258 | 8.0988 9.3960 | 0.008 | 0.0019 |
| Our DFT code | r2scan+rvv10 | 500 | Ag2Zn3As2O9 | 12.358 | 50 | −40016.04257 | 8.0981 9.3948 | 0.001 | 0.0020 |
| Our DFT code | r2scan+rvv10 | 500 | Ag2Zn3As2O9 | 12.181 | 50 | −40015.93979 | 8.3633 9.5901 | 0.353 | 0.0018 |
| Our DFT code | r2scan+rvv10 | 500 | Ag2Zn3As2O9 | 12.231 | 50 | −40015.94229 | 8.2962 9.5173 | −0.126 | 0.0009 |
| Our DFT code | r2scan+rvv10 | 500 | Ag2Zn3As2O9 | 12.219 | 50 | −40015.94236 | 8.3117 9.5341 | −0.011 | 0.0015 |
| Our DFT code | r2scan+rvv10 | 500 | Ag2Zn3As2O9 | 12.080 | 50 | −40015.74421 | 8.5469 9.6912 | 0.728 | 0.0027 |
| Our DFT code | r2scan+rvv10 | 500 | Ag2Zn3As2O9 | 12.160 | 50 | −40015.75691 | 8.4346 9.5694 | −0.142 | 0.0007 |
| Our DFT code | r2scan+rvv10 | 500 | Ag2Zn3As2O9 | 12.146 | 50 | −40015.75650 | 8.4546 9.5905 | −0.002 | 0.0005 |
| Our DFT code | r2scan+rvv10 | 500 | Ag2Zn3As2O9 | 12.073 | 50 | −40015.47633 | 8.6143 9.6683 | 0.525 | 0.0144 |
| Our DFT code | r2scan+rvv10 | 500 | Ag2Zn3As2O9 | 12.123 | 50 | −40015.48696 | 8.5492 9.5948 | 0.026 | 0.0082 |
| Our DFT code | r2scan+rvv10 | 500 | Ag2Zn3As2O9 | 12.129 | 50 | −40015.49001 | 8.5492 9.5917 | 0.016 | 0.0061 |
| Our DFT code | r2scan+rvv10 | 500 | Ag2Zn3As2O9 | 12.137 | 50 | −40015.79831 | 8.3652 9.6386 | −0.182 | 0.0034 |
| Our DFT code | r2scan+rvv10 | 500 | Ag2Zn3As2O9 | 12.188 | 50 | −40015.91625 | 8.3641 9.5808 | −0.343 | 0.0072 |
| Our DFT code | r2scan+rvv10 | 500 | Ag2Zn3As2O9 | 12.138 | 50 | −40015.94535 | 8.4584 9.6688 | 0.393 | 0.0123 |
| Our DFT code | r2scan+rvv10 | 500 | Ag2Zn3As2O9 | 12.175 | 50 | −40015.94691 | 8.4023 9.6148 | 0.051 | 0.0023 |
| Our DFT code | r2scan+rvv10 | 500 | Ag2Zn3As2O9 | 12.181 | 50 | −40015.94683 | 8.3936 9.6067 | 0.006 | 0.0071 |
| Our DFT code | r2scan+rvv10 | 500 | Ag2Zn3As2O9 | 12.183 | 50 | −40015.86127 | 8.3810 9.5607 | −0.070 | 0.0023 |
| Our DFT code | r2scan+rvv10 | 500 | Ag2Zn3As2O9 | 12.175 | 50 | −40015.86099 | 8.3918 9.5725 | 0.008 | 0.0006 |
| Our DFT code | r2scan+rvv10 | 500 | Ag2Zn3As2O9 | 12.109 | 50 | −40015.62794 | 8.5323 9.6256 | 0.197 | 0.0041 |
| Our DFT code | r2scan+rvv10 | 500 | Ag2Zn3As2O9 | 12.128 | 50 | −40015.63012 | 8.5050 9.5960 | −0.004 | 0.0107 |
| Our DFT code | r2scan+rvv10 | 500 | Ag2Zn3As2O9 | 12.137 | 50 | −40015.69601 | 8.4786 9.5925 | −0.014 | 0.0079 |
| Our DFT code | r2scan+rvv10 | 500 | Ag2Zn3As2O9 | 12.120 | 50 | −40015.55921 | 8.5331 9.6017 | 0.042 | 0.0020 |
| Our DFT code | r2scan+rvv10 | 500 | Ag2Zn3As2O9 | 12.124 | 50 | −40015.56042 | 8.5282 9.5957 | 0.006 | 0.0071 |
